# A search for the first reaction for F1-1: Ti6Sn2PbBr36

Its self-consistent runs, the preliminary ones and those for corrections included. Energies and band edges depend on the cutoff and k-points, and different programs and functionals share no zero
| Program | Functional | Cutoff (eV) | Cell | Å³/atom | k-points | Energy (eV) | Pressure (GPa) | Largest force (eV/Å) |
| --- | --- | --- | --- | --- | --- | --- | --- | --- |
| VASP | r2scan+rvv10 (spin) | 500 | Pb4Br8 | 31.817 | 8 | −339.42451 |  | 0.0451 |
| VASP | r2scan+rvv10 | 600 | Pb4Br8 | 30.312 | 6 | −339.47095 | 0.033 | 0.0109 |
| VASP | r2scan+rvv10 | 600 | Pb4Br8 | 30.312 | 18 | −339.50761 | −0.004 | 0.0193 |
| VASP | r2scan+rvv10 (spin) | 500 | Sn4Br16 | 39.687 | 5 | −321.05590 |  | 0.0317 |
| VASP | r2scan+rvv10 | 600 | Sn4Br16 | 35.707 | 4 | −321.23352 | 0.044 | 0.0180 |
| VASP | r2scan+rvv10 | 600 | Sn4Br16 | 35.707 | 13 | −321.25049 | 0.040 | 0.0209 |
| VASP | r2scan+rvv10 (spin) | 500 | Ti8Br32 | 38.163 | 2 | −590.49854 |  | 0.1229 |
| VASP | r2scan+rvv10 | 600 | Ti8Br32 | 34.184 | 2 | −590.97671 | −0.008 | 0.0017 |
| VASP | r2scan+rvv10 | 600 | Ti8Br32 | 34.184 | 4 | −590.97827 | 0.026 | 0.0019 |
| VASP | r2scan+rvv10 (spin) | 500 | Br2Pt2 | 23.356 | 10 | −129.15476 |  | 0.6382 |
| VASP | r2scan+rvv10 | 600 | Br2Pt2 | 21.866 | 8 | −129.24672 | −0.003 | 0.0021 |
| VASP | r2scan+rvv10 | 600 | Br2Pt2 | 21.863 | 8 | −129.24671 | −0.001 | 0.0006 |
| VASP | r2scan+rvv10 | 600 | Br2Pt2 | 21.863 | 35 | −129.22379 | 0.121 | 0.0431 |
| VASP | r2scan+rvv10 (spin) | 500 | Sn2Pt6 | 16.204 | 13 | −358.23351 |  | 0.0227 |
| VASP | r2scan+rvv10 | 600 | Sn2Pt6 | 16.156 | 18 | −358.26380 | 0.030 | 0.0017 |
| VASP | r2scan+rvv10 (spin) | 500 | Sn2Pt6 | 16.156 | 38 | −358.23522 |  | 0.0011 |
| VASP | r2scan+rvv10 | 500 | Sn2Pt6 | 16.156 | 38 | −358.23522 |  | 0.0012 |
| VASP | r2scan+rvv10 | 600 | Sn2Pt6 | 16.156 | 64 | −358.28324 | 0.104 | 0.0010 |
| VASP | r2scan+rvv10 (spin) | 500 | Pt2Pb2Br12 | 30.082 | 6 | −380.15606 |  | 0.0119 |
| VASP | r2scan+rvv10 | 600 | Pt2Pb2Br12 | 30.229 | 4 | −380.18053 | 0.013 | 0.0016 |
| VASP | r2scan+rvv10 | 600 | Pt2Pb2Br12 | 30.229 | 14 | −380.17713 | −0.027 | 0.0050 |
